# Thermal expansion and heat capacity: Ho2Re3H18, polymorph S5

The nominal charges in Ho2Re3H18 are Ho +3, Re +4 and H -1.

Thermal expansion and heat capacity of polymorph S5, from harmonic phonons in the learned potential
| At 300 K | Value | Error bar | The bar covers |
| --- | --- | --- | --- |
| Volume expansion, first order (10⁻⁶/K) | 27.9 | ±1.3 | supercell, mesh and strain; the two theories |
| Volume expansion, quasi-harmonic over volume (10⁻⁶/K) | 29.2 | ±1.4 | the two theories; the fit's range |
| Grüneisen parameter, αBV/Cv | 1.03 | ±0.05 | supercell, mesh and strain; the two theories |
| Cp (J/(K mol of atoms)) | 10.21 | ±0.01 | supercell, mesh and strain; the expansion's bar |
| Vibrational entropy (J/(K mol of atoms)) | 11.63 | ±0.01 | supercell, mesh and strain |
| Static bulk modulus (GPa) | 84.2 | ±0.1 | supercell, mesh and strain |
| Bulk modulus, quasi-harmonic over volume (GPa) | 77.9 | ±0.8 | the fit's range |
| Cp (J/(g K)) | 0.259 | ±0.001 | supercell, mesh and strain; the expansion's bar |
| Debye temperature of the hot limit, from the mean square frequency (K) | 2144 | not calculated | nothing |

Linear expansion of S5 at 300 K, to first order (10⁻⁶/K)
| Run | Along a | Along b | Along c | Least principal value | Middle | Greatest |
| --- | --- | --- | --- | --- | --- | --- |
| Main | 8.2 | 9.3 | 8.1 | 2.5 | 9.3 | 16.1 |
| Repeated with other settings | 8.4 | 8.8 | 8.0 | 2.5 | 9.1 | 16.2 |

Against temperature
| T (K) | Volume expansion, first order (10⁻⁶/K) | Volume expansion, quasi-harmonic over volume (10⁻⁶/K) | Cp, first order (J/(g K)) | Bulk modulus, quasi-harmonic over volume (GPa) |
| --- | --- | --- | --- | --- |
| 100 | 15.9 | 16.7 | 0.119 | 79.8 |
| 200 | 22.3 | 23.3 | 0.187 | 78.9 |
| 300 | 27.9 | 29.2 | 0.259 | 77.9 |
| 400 | 32.3 | 34.0 | 0.324 | 76.8 |
| 600 | 38.1 | 40.6 | 0.425 | 74.5 |
| 900 | 42.5 | 46.5 | 0.519 | 70.9 |

Sources of the error bar on the first-order volume expansion of S5, added in quadrature
| Source | Arithmetic | Change (10⁻⁶/K) |
| --- | --- | --- |
| supercell, mesh and strain | 27.69 − 27.91 | −0.22 |
| the two theories | 29.18 − 27.91 | 1.27 |

Limits and warnings
No bar covers anharmonicity beyond the quasi-harmonic level or the functional's error.
In S5 43% of the rms force at 600 K isn't harmonic, so its values at that temperature and above are rough.
For Ho in S5 45% of the rms force isn't harmonic at 100 K, so that element's motion is rough from there.
No separate long-range electric term is added to the phonons, so the splitting of longitudinal from transverse optical modes is missing at Γ and rough near it.
Values above room temperature assume that the phase survives.

Wall time and hardware
The relaxation and the phonons at rest, under strain and at each volume, with their tests, in the learned potential, for S5 (46 atoms in the cell): 37 s on one H100 and 20 CPU cores, both shared with up to five other calculations.
